# Phonons of S1 in DFT: Dy5Al2N3F12

Calculated with VASP (r²SCAN+rVV10) and phonopy.

## The displacements

| Run | Atom | Displacement (Å) | Energy above the undisplaced cell (meV) | Restoring force over displacement (eV/Å²) | Electronic steps |
| --- | --- | --- | --- | --- | --- |
| 1 | N 1 | 0.0105 −0.0170 −0.0000 | 4.43 | 22.668 | 13 |
| 2 | N 1 | 0.0135 0.0147 0.0000 | 4.41 | 21.030 | 13 |
| 3 | N 1 | 0.0010 0.0057 0.0191 | 5.95 | 24.452 | 13 |
| 4 | N 3 | 0.0105 −0.0170 −0.0000 | 4.24 | 22.502 | 13 |
| 5 | N 3 | 0.0135 0.0147 0.0000 | 4.37 | 20.674 | 13 |
| 6 | N 3 | 0.0010 0.0057 0.0191 | 2.97 | 19.538 | 13 |
| 7 | N 5 | 0.0105 −0.0170 −0.0000 | 3.41 | 16.695 | 13 |
| 8 | N 5 | 0.0135 0.0147 0.0000 | 4.15 | 20.300 | 13 |
| 9 | N 5 | 0.0010 0.0057 0.0191 | 2.54 | 12.779 | 13 |
| 10 | N 7 | 0.0105 −0.0170 −0.0000 | 3.38 | 16.424 | 13 |
| 11 | N 7 | 0.0135 0.0147 0.0000 | 4.16 | 20.286 | 13 |
| 12 | N 7 | 0.0010 0.0057 0.0191 | 2.42 | 12.373 | 13 |
| 13 | N 9 | 0.0105 −0.0170 −0.0000 | 3.89 | 21.963 | 13 |
| 14 | N 9 | 0.0135 0.0147 0.0000 | 4.61 | 21.803 | 13 |
| 15 | N 9 | 0.0010 0.0057 0.0191 | 3.86 | 14.731 | 13 |
| 16 | N 11 | 0.0105 −0.0170 −0.0000 | 3.77 | 21.906 | 13 |
| 17 | N 11 | 0.0135 0.0147 0.0000 | 4.66 | 21.744 | 13 |
| 18 | N 11 | 0.0010 0.0057 0.0191 | 1.81 | 12.462 | 13 |
| 19 | F 13 | 0.0105 −0.0170 −0.0000 | 1.11 | 6.221 | 13 |
| 20 | F 13 | 0.0135 0.0147 0.0000 | 0.90 | 4.395 | 13 |
| 21 | F 13 | 0.0010 0.0057 0.0191 | 1.39 | 6.555 | 13 |
| 22 | F 15 | 0.0105 −0.0170 −0.0000 | 1.32 | 7.475 | 13 |
| 23 | F 15 | 0.0135 0.0147 0.0000 | 1.52 | 6.920 | 13 |
| 24 | F 15 | 0.0010 0.0057 0.0191 | 1.41 | 7.273 | 13 |
| 25 | F 17 | 0.0105 −0.0170 −0.0000 | 1.41 | 8.103 | 13 |
| 26 | F 17 | 0.0135 0.0147 0.0000 | 1.70 | 7.142 | 13 |
| 27 | F 17 | 0.0010 0.0057 0.0191 | 1.13 | 5.126 | 13 |
| 28 | F 19 | 0.0105 −0.0170 −0.0000 | 1.10 | 5.454 | 13 |
| 29 | F 19 | 0.0135 0.0147 0.0000 | 1.07 | 5.489 | 13 |
| 30 | F 19 | 0.0010 0.0057 0.0191 | 2.05 | 9.281 | 13 |
| 31 | F 21 | 0.0105 −0.0170 −0.0000 | 2.40 | 11.043 | 13 |
| 32 | F 21 | 0.0135 0.0147 0.0000 | 0.59 | 2.802 | 13 |
| 33 | F 21 | 0.0010 0.0057 0.0191 | 2.00 | 9.709 | 13 |
| 34 | F 23 | 0.0105 −0.0170 −0.0000 | 0.60 | 2.491 | 13 |
| 35 | F 23 | 0.0135 0.0147 0.0000 | 1.50 | 8.207 | 13 |
| 36 | F 23 | 0.0010 0.0057 0.0191 | 1.31 | 6.405 | 13 |
| 37 | F 25 | 0.0105 −0.0170 −0.0000 | 1.05 | 5.401 | 13 |
| 38 | F 25 | 0.0135 0.0147 0.0000 | 0.96 | 5.833 | 13 |
| 39 | F 25 | 0.0010 0.0057 0.0191 | 1.39 | 8.007 | 13 |
| 40 | F 27 | 0.0105 −0.0170 −0.0000 | 1.29 | 6.327 | 13 |
| 41 | F 27 | 0.0135 0.0147 0.0000 | 0.76 | 4.435 | 13 |
| 42 | F 27 | 0.0010 0.0057 0.0191 | 2.23 | 11.176 | 13 |
| 43 | F 29 | 0.0105 −0.0170 −0.0000 | 1.47 | 8.221 | 13 |
| 44 | F 29 | 0.0135 0.0147 0.0000 | 0.91 | 4.082 | 13 |
| 45 | F 29 | 0.0010 0.0057 0.0191 | 2.39 | 12.103 | 13 |
| 46 | F 31 | 0.0105 −0.0170 −0.0000 | 1.47 | 8.128 | 13 |
| 47 | F 31 | 0.0135 0.0147 0.0000 | 0.85 | 4.098 | 13 |
| 48 | F 31 | 0.0010 0.0057 0.0191 | 1.74 | 8.483 | 13 |
| 49 | F 33 | 0.0105 −0.0170 −0.0000 | 1.23 | 6.213 | 13 |
| 50 | F 33 | 0.0135 0.0147 0.0000 | 1.62 | 8.445 | 13 |
| 51 | F 33 | 0.0010 0.0057 0.0191 | 1.17 | 6.375 | 13 |
| 52 | F 35 | 0.0105 −0.0170 −0.0000 | 0.46 | 2.650 | 13 |
| 53 | F 35 | 0.0135 0.0147 0.0000 | 1.56 | 8.387 | 13 |
| 54 | F 35 | 0.0010 0.0057 0.0191 | 1.28 | 6.810 | 13 |
| 55 | F 37 | 0.0105 −0.0170 −0.0000 | 1.12 | 4.875 | 13 |
| 56 | F 37 | 0.0135 0.0147 0.0000 | 1.89 | 10.080 | 13 |
| 57 | F 37 | 0.0010 0.0057 0.0191 | 1.28 | 8.001 | 13 |
| 58 | F 39 | 0.0105 −0.0170 −0.0000 | 1.11 | 4.819 | 13 |
| 59 | F 39 | 0.0135 0.0147 0.0000 | 1.89 | 9.959 | 13 |
| 60 | F 39 | 0.0010 0.0057 0.0191 | 1.63 | 7.207 | 13 |
| 61 | F 41 | 0.0105 −0.0170 −0.0000 | 1.76 | 7.629 | 13 |
| 62 | F 41 | 0.0135 0.0147 0.0000 | 1.53 | 7.717 | 13 |
| 63 | F 41 | 0.0010 0.0057 0.0191 | 1.40 | 7.088 | 13 |
| 64 | F 43 | 0.0105 −0.0170 −0.0000 | 2.54 | 11.083 | 13 |
| 65 | F 43 | 0.0135 0.0147 0.0000 | 0.58 | 2.876 | 13 |
| 66 | F 43 | 0.0010 0.0057 0.0191 | 2.00 | 10.332 | 13 |
| 67 | F 45 | 0.0105 −0.0170 −0.0000 | 1.12 | 6.124 | 13 |
| 68 | F 45 | 0.0135 0.0147 0.0000 | 1.22 | 7.992 | 13 |
| 69 | F 45 | 0.0010 0.0057 0.0191 | 0.90 | 3.465 | 13 |
| 70 | F 47 | 0.0105 −0.0170 −0.0000 | 1.41 | 7.290 | 13 |
| 71 | F 47 | 0.0135 0.0147 0.0000 | 1.65 | 7.834 | 13 |
| 72 | F 47 | 0.0010 0.0057 0.0191 | 1.42 | 6.596 | 13 |
| 73 | F 49 | 0.0105 −0.0170 −0.0000 | 0.52 | 3.447 | 13 |
| 74 | F 49 | 0.0135 0.0147 0.0000 | 2.03 | 9.355 | 13 |
| 75 | F 49 | 0.0010 0.0057 0.0191 | 0.98 | 5.529 | 13 |
| 76 | F 51 | 0.0105 −0.0170 −0.0000 | 0.47 | 3.432 | 13 |
| 77 | F 51 | 0.0135 0.0147 0.0000 | 2.06 | 9.225 | 13 |
| 78 | F 51 | 0.0010 0.0057 0.0191 | 0.95 | 4.424 | 13 |
| 79 | F 53 | 0.0105 −0.0170 −0.0000 | 2.38 | 11.527 | 13 |
| 80 | F 53 | 0.0135 0.0147 0.0000 | 0.02 | 1.350 | 13 |
| 81 | F 53 | 0.0010 0.0057 0.0191 | 0.92 | 4.780 | 13 |
| 82 | F 55 | 0.0105 −0.0170 −0.0000 | 2.44 | 11.407 | 13 |
| 83 | F 55 | 0.0135 0.0147 0.0000 | 0.07 | 1.353 | 13 |
| 84 | F 55 | 0.0010 0.0057 0.0191 | 0.98 | 5.497 | 13 |
| 85 | F 57 | 0.0105 −0.0170 −0.0000 | 1.28 | 7.502 | 13 |
| 86 | F 57 | 0.0135 0.0147 0.0000 | 0.80 | 3.827 | 13 |
| 87 | F 57 | 0.0010 0.0057 0.0191 | 2.83 | 13.581 | 13 |
| 88 | F 59 | 0.0105 −0.0170 −0.0000 | 1.30 | 7.410 | 13 |
| 89 | F 59 | 0.0135 0.0147 0.0000 | 0.83 | 3.798 | 13 |
| 90 | F 59 | 0.0010 0.0057 0.0191 | 1.66 | 8.956 | 13 |
| 91 | Al 61 | 0.0105 −0.0170 −0.0000 | 5.55 | 24.824 | 13 |
| 92 | Al 61 | 0.0135 0.0147 0.0000 | 4.73 | 25.587 | 13 |
| 93 | Al 61 | 0.0010 0.0057 0.0191 | 5.14 | 26.126 | 13 |
| 94 | Al 63 | 0.0105 −0.0170 −0.0000 | 5.59 | 24.784 | 13 |
| 95 | Al 63 | 0.0135 0.0147 0.0000 | 4.74 | 25.496 | 13 |
| 96 | Al 63 | 0.0010 0.0057 0.0191 | 4.49 | 22.877 | 13 |
| 97 | Al 65 | 0.0105 −0.0170 −0.0000 | 5.56 | 26.539 | 13 |
| 98 | Al 65 | 0.0135 0.0147 0.0000 | 3.96 | 20.672 | 13 |
| 99 | Al 65 | 0.0010 0.0057 0.0191 | 2.98 | 15.055 | 13 |
| 100 | Al 67 | 0.0105 −0.0170 −0.0000 | 5.46 | 26.111 | 13 |
| 101 | Al 67 | 0.0135 0.0147 0.0000 | 3.96 | 20.588 | 13 |
| 102 | Al 67 | 0.0010 0.0057 0.0191 | 4.97 | 24.810 | 13 |
| 103 | Dy 69 | 0.0105 −0.0170 −0.0000 | 2.98 | 14.215 | 13 |
| 104 | Dy 69 | 0.0135 0.0147 0.0000 | 2.56 | 13.468 | 13 |
| 105 | Dy 69 | 0.0010 0.0057 0.0191 | 2.73 | 15.893 | 13 |
| 106 | Dy 71 | 0.0105 −0.0170 −0.0000 | 2.97 | 14.103 | 13 |
| 107 | Dy 71 | 0.0135 0.0147 0.0000 | 2.52 | 13.225 | 13 |
| 108 | Dy 71 | 0.0010 0.0057 0.0191 | 4.17 | 18.662 | 13 |
| 109 | Dy 73 | 0.0105 −0.0170 −0.0000 | 3.28 | 15.431 | 13 |
| 110 | Dy 73 | 0.0135 0.0147 0.0000 | 3.13 | 15.409 | 13 |
| 111 | Dy 73 | 0.0010 0.0057 0.0191 | 3.98 | 18.827 | 13 |
| 112 | Dy 75 | 0.0105 −0.0170 −0.0000 | 2.74 | 12.851 | 13 |
| 113 | Dy 75 | 0.0135 0.0147 0.0000 | 3.33 | 16.202 | 13 |
| 114 | Dy 75 | 0.0010 0.0057 0.0191 | 3.87 | 19.766 | 13 |
| 115 | Dy 77 | 0.0105 −0.0170 −0.0000 | 2.65 | 12.989 | 13 |
| 116 | Dy 77 | 0.0135 0.0147 0.0000 | 3.30 | 15.951 | 13 |
| 117 | Dy 77 | 0.0010 0.0057 0.0191 | 3.18 | 17.642 | 13 |
| 118 | Dy 79 | 0.0105 −0.0170 −0.0000 | 3.33 | 15.523 | 13 |
| 119 | Dy 79 | 0.0135 0.0147 0.0000 | 3.06 | 14.527 | 13 |
| 120 | Dy 79 | 0.0010 0.0057 0.0191 | 3.22 | 17.663 | 13 |
| 121 | Dy 81 | 0.0105 −0.0170 −0.0000 | 2.93 | 15.993 | 13 |
| 122 | Dy 81 | 0.0135 0.0147 0.0000 | 3.69 | 15.855 | 13 |
| 123 | Dy 81 | 0.0010 0.0057 0.0191 | 3.33 | 17.488 | 13 |
| 124 | Dy 83 | 0.0105 −0.0170 −0.0000 | 2.95 | 15.974 | 13 |
| 125 | Dy 83 | 0.0135 0.0147 0.0000 | 3.68 | 15.849 | 13 |
| 126 | Dy 83 | 0.0010 0.0057 0.0191 | 4.09 | 17.855 | 13 |
| 127 | Dy 85 | 0.0105 −0.0170 −0.0000 | 3.24 | 16.345 | 13 |
| 128 | Dy 85 | 0.0135 0.0147 0.0000 | 2.60 | 15.148 | 13 |
| 129 | Dy 85 | 0.0010 0.0057 0.0191 | 1.97 | 13.953 | 13 |
| 130 | Dy 87 | 0.0105 −0.0170 −0.0000 | 2.86 | 15.849 | 13 |
| 131 | Dy 87 | 0.0135 0.0147 0.0000 | 2.75 | 15.333 | 13 |
| 132 | Dy 87 | 0.0010 0.0057 0.0191 | 3.38 | 12.003 | 13 |
| 133 | N 1 | −0.0105 0.0170 0.0000 | 4.45 | 21.734 | 13 |
| 134 | N 1 | −0.0135 −0.0147 −0.0000 | 3.98 | 20.948 | 13 |
| 135 | N 1 | −0.0010 −0.0057 −0.0191 | 3.65 | 23.587 | 13 |
| 136 | N 3 | −0.0105 0.0170 0.0000 | 4.56 | 21.548 | 13 |
| 137 | N 3 | −0.0135 −0.0147 −0.0000 | 3.88 | 20.598 | 13 |
| 138 | N 3 | −0.0010 −0.0057 −0.0191 | 4.87 | 19.644 | 13 |
| 139 | N 5 | −0.0105 0.0170 0.0000 | 3.34 | 17.033 | 13 |
| 140 | N 5 | −0.0135 −0.0147 −0.0000 | 3.88 | 19.855 | 13 |
| 141 | N 5 | −0.0010 −0.0057 −0.0191 | 2.55 | 12.685 | 13 |
| 142 | N 7 | −0.0105 0.0170 0.0000 | 3.25 | 16.736 | 13 |
| 143 | N 7 | −0.0135 −0.0147 −0.0000 | 3.85 | 19.804 | 13 |
| 144 | N 7 | −0.0010 −0.0057 −0.0191 | 2.52 | 12.349 | 13 |
| 145 | N 9 | −0.0105 0.0170 0.0000 | 4.67 | 20.869 | 13 |
| 146 | N 9 | −0.0135 −0.0147 −0.0000 | 4.41 | 23.340 | 13 |
| 147 | N 9 | −0.0010 −0.0057 −0.0191 | 2.07 | 14.915 | 13 |
| 148 | N 11 | −0.0105 0.0170 0.0000 | 4.76 | 20.829 | 13 |
| 149 | N 11 | −0.0135 −0.0147 −0.0000 | 4.34 | 23.321 | 13 |
| 150 | N 11 | −0.0010 −0.0057 −0.0191 | 3.09 | 12.040 | 13 |
| 151 | F 13 | −0.0105 0.0170 0.0000 | 1.37 | 6.161 | 13 |
| 152 | F 13 | −0.0135 −0.0147 −0.0000 | 0.87 | 4.419 | 13 |
| 153 | F 13 | −0.0010 −0.0057 −0.0191 | 1.22 | 6.538 | 13 |
| 154 | F 15 | −0.0105 0.0170 0.0000 | 1.78 | 7.882 | 13 |
| 155 | F 15 | −0.0135 −0.0147 −0.0000 | 1.19 | 6.589 | 13 |
| 156 | F 15 | −0.0010 −0.0057 −0.0191 | 1.43 | 6.960 | 13 |
| 157 | F 17 | −0.0105 0.0170 0.0000 | 1.94 | 8.501 | 13 |
| 158 | F 17 | −0.0135 −0.0147 −0.0000 | 1.08 | 6.779 | 13 |
| 159 | F 17 | −0.0010 −0.0057 −0.0191 | 0.92 | 5.134 | 13 |
| 160 | F 19 | −0.0105 0.0170 0.0000 | 1.11 | 5.573 | 13 |
| 161 | F 19 | −0.0135 −0.0147 −0.0000 | 1.15 | 5.614 | 13 |
| 162 | F 19 | −0.0010 −0.0057 −0.0191 | 1.55 | 8.713 | 13 |
| 163 | F 21 | −0.0105 0.0170 0.0000 | 1.97 | 10.794 | 13 |
| 164 | F 21 | −0.0135 −0.0147 −0.0000 | 0.53 | 2.829 | 13 |
| 165 | F 21 | −0.0010 −0.0057 −0.0191 | 1.93 | 9.853 | 13 |
| 166 | F 23 | −0.0105 0.0170 0.0000 | 0.40 | 2.507 | 13 |
| 167 | F 23 | −0.0135 −0.0147 −0.0000 | 1.79 | 8.187 | 13 |
| 168 | F 23 | −0.0010 −0.0057 −0.0191 | 1.21 | 6.207 | 13 |
| 169 | F 25 | −0.0105 0.0170 0.0000 | 1.15 | 5.502 | 13 |
| 170 | F 25 | −0.0135 −0.0147 −0.0000 | 1.41 | 5.987 | 13 |
| 171 | F 25 | −0.0010 −0.0057 −0.0191 | 1.90 | 8.444 | 13 |
| 172 | F 27 | −0.0105 0.0170 0.0000 | 1.24 | 6.285 | 13 |
| 173 | F 27 | −0.0135 −0.0147 −0.0000 | 1.02 | 4.416 | 13 |
| 174 | F 27 | −0.0010 −0.0057 −0.0191 | 2.26 | 11.223 | 13 |
| 175 | F 29 | −0.0105 0.0170 0.0000 | 1.87 | 8.463 | 13 |
| 176 | F 29 | −0.0135 −0.0147 −0.0000 | 0.72 | 4.122 | 13 |
| 177 | F 29 | −0.0010 −0.0057 −0.0191 | 2.33 | 11.518 | 13 |
| 178 | F 31 | −0.0105 0.0170 0.0000 | 1.83 | 8.372 | 13 |
| 179 | F 31 | −0.0135 −0.0147 −0.0000 | 0.79 | 4.092 | 13 |
| 180 | F 31 | −0.0010 −0.0057 −0.0191 | 1.68 | 8.642 | 13 |
| 181 | F 33 | −0.0105 0.0170 0.0000 | 1.34 | 6.560 | 13 |
| 182 | F 33 | −0.0135 −0.0147 −0.0000 | 1.83 | 8.735 | 13 |
| 183 | F 33 | −0.0010 −0.0057 −0.0191 | 1.43 | 6.554 | 13 |
| 184 | F 35 | −0.0105 0.0170 0.0000 | 0.58 | 2.609 | 13 |
| 185 | F 35 | −0.0135 −0.0147 −0.0000 | 1.79 | 8.405 | 13 |
| 186 | F 35 | −0.0010 −0.0057 −0.0191 | 1.45 | 6.849 | 13 |
| 187 | F 37 | −0.0105 0.0170 0.0000 | 0.88 | 5.059 | 13 |
| 188 | F 37 | −0.0135 −0.0147 −0.0000 | 2.23 | 10.420 | 13 |
| 189 | F 37 | −0.0010 −0.0057 −0.0191 | 1.87 | 7.682 | 13 |
| 190 | F 39 | −0.0105 0.0170 0.0000 | 0.87 | 5.023 | 13 |
| 191 | F 39 | −0.0135 −0.0147 −0.0000 | 2.17 | 10.333 | 13 |
| 192 | F 39 | −0.0010 −0.0057 −0.0191 | 1.23 | 7.173 | 13 |
| 193 | F 41 | −0.0105 0.0170 0.0000 | 1.24 | 7.326 | 13 |
| 194 | F 41 | −0.0135 −0.0147 −0.0000 | 1.49 | 7.352 | 13 |
| 195 | F 41 | −0.0010 −0.0057 −0.0191 | 1.43 | 7.029 | 13 |
| 196 | F 43 | −0.0105 0.0170 0.0000 | 1.85 | 10.820 | 13 |
| 197 | F 43 | −0.0135 −0.0147 −0.0000 | 0.58 | 2.899 | 13 |
| 198 | F 43 | −0.0010 −0.0057 −0.0191 | 2.13 | 10.204 | 13 |
| 199 | F 45 | −0.0105 0.0170 0.0000 | 1.41 | 6.450 | 13 |
| 200 | F 45 | −0.0135 −0.0147 −0.0000 | 2.03 | 8.176 | 13 |
| 201 | F 45 | −0.0010 −0.0057 −0.0191 | 0.48 | 3.446 | 13 |
| 202 | F 47 | −0.0105 0.0170 0.0000 | 1.45 | 6.985 | 13 |
| 203 | F 47 | −0.0135 −0.0147 −0.0000 | 1.43 | 7.522 | 13 |
| 204 | F 47 | −0.0010 −0.0057 −0.0191 | 1.25 | 6.778 | 13 |
| 205 | F 49 | −0.0105 0.0170 0.0000 | 0.85 | 3.394 | 13 |
| 206 | F 49 | −0.0135 −0.0147 −0.0000 | 1.63 | 8.941 | 13 |
| 207 | F 49 | −0.0010 −0.0057 −0.0191 | 1.24 | 5.609 | 13 |
| 208 | F 51 | −0.0105 0.0170 0.0000 | 0.87 | 3.350 | 13 |
| 209 | F 51 | −0.0135 −0.0147 −0.0000 | 1.56 | 8.832 | 13 |
| 210 | F 51 | −0.0010 −0.0057 −0.0191 | 0.83 | 4.488 | 13 |
| 211 | F 53 | −0.0105 0.0170 0.0000 | 2.10 | 10.901 | 13 |
| 212 | F 53 | −0.0135 −0.0147 −0.0000 | 0.52 | 1.365 | 13 |
| 213 | F 53 | −0.0010 −0.0057 −0.0191 | 1.01 | 4.842 | 13 |
| 214 | F 55 | −0.0105 0.0170 0.0000 | 1.99 | 10.762 | 13 |
| 215 | F 55 | −0.0135 −0.0147 −0.0000 | 0.46 | 1.320 | 13 |
| 216 | F 55 | −0.0010 −0.0057 −0.0191 | 1.15 | 5.207 | 13 |
| 217 | F 57 | −0.0105 0.0170 0.0000 | 1.76 | 7.725 | 13 |
| 218 | F 57 | −0.0135 −0.0147 −0.0000 | 0.75 | 3.861 | 13 |
| 219 | F 57 | −0.0010 −0.0057 −0.0191 | 2.40 | 12.617 | 13 |
| 220 | F 59 | −0.0105 0.0170 0.0000 | 1.70 | 7.607 | 13 |
| 221 | F 59 | −0.0135 −0.0147 −0.0000 | 0.71 | 3.902 | 13 |
| 222 | F 59 | −0.0010 −0.0057 −0.0191 | 1.95 | 9.112 | 13 |
| 223 | Al 61 | −0.0105 0.0170 0.0000 | 4.57 | 25.852 | 13 |
| 224 | Al 61 | −0.0135 −0.0147 −0.0000 | 5.13 | 23.808 | 13 |
| 225 | Al 61 | −0.0010 −0.0057 −0.0191 | 5.49 | 27.112 | 13 |
| 226 | Al 63 | −0.0105 0.0170 0.0000 | 4.51 | 25.802 | 13 |
| 227 | Al 63 | −0.0135 −0.0147 −0.0000 | 5.12 | 23.870 | 13 |
| 228 | Al 63 | −0.0010 −0.0057 −0.0191 | 4.83 | 23.809 | 13 |
| 229 | Al 65 | −0.0105 0.0170 0.0000 | 5.13 | 26.942 | 13 |
| 230 | Al 65 | −0.0135 −0.0147 −0.0000 | 4.44 | 21.342 | 13 |
| 231 | Al 65 | −0.0010 −0.0057 −0.0191 | 3.24 | 16.081 | 13 |
| 232 | Al 67 | −0.0105 0.0170 0.0000 | 5.06 | 26.520 | 13 |
| 233 | Al 67 | −0.0135 −0.0147 −0.0000 | 4.41 | 21.254 | 13 |
| 234 | Al 67 | −0.0010 −0.0057 −0.0191 | 4.89 | 24.499 | 13 |
| 235 | Dy 69 | −0.0105 0.0170 0.0000 | 2.70 | 14.150 | 13 |
| 236 | Dy 69 | −0.0135 −0.0147 −0.0000 | 2.76 | 13.189 | 13 |
| 237 | Dy 69 | −0.0010 −0.0057 −0.0191 | 3.68 | 16.128 | 13 |
| 238 | Dy 71 | −0.0105 0.0170 0.0000 | 2.67 | 14.054 | 13 |
| 239 | Dy 71 | −0.0135 −0.0147 −0.0000 | 2.71 | 12.949 | 13 |
| 240 | Dy 71 | −0.0010 −0.0057 −0.0191 | 3.29 | 18.653 | 13 |
| 241 | Dy 73 | −0.0105 0.0170 0.0000 | 2.84 | 15.122 | 13 |
| 242 | Dy 73 | −0.0135 −0.0147 −0.0000 | 3.02 | 15.277 | 13 |
| 243 | Dy 73 | −0.0010 −0.0057 −0.0191 | 3.57 | 18.856 | 13 |
| 244 | Dy 75 | −0.0105 0.0170 0.0000 | 2.38 | 12.662 | 13 |
| 245 | Dy 75 | −0.0135 −0.0147 −0.0000 | 3.20 | 16.409 | 13 |
| 246 | Dy 75 | −0.0010 −0.0057 −0.0191 | 4.01 | 19.568 | 13 |
| 247 | Dy 77 | −0.0105 0.0170 0.0000 | 2.52 | 12.780 | 13 |
| 248 | Dy 77 | −0.0135 −0.0147 −0.0000 | 3.15 | 16.242 | 13 |
| 249 | Dy 77 | −0.0010 −0.0057 −0.0191 | 3.91 | 17.714 | 13 |
| 250 | Dy 79 | −0.0105 0.0170 0.0000 | 2.82 | 15.189 | 13 |
| 251 | Dy 79 | −0.0135 −0.0147 −0.0000 | 2.74 | 14.431 | 13 |
| 252 | Dy 79 | −0.0010 −0.0057 −0.0191 | 3.89 | 17.883 | 13 |
| 253 | Dy 81 | −0.0105 0.0170 0.0000 | 3.55 | 16.417 | 13 |
| 254 | Dy 81 | −0.0135 −0.0147 −0.0000 | 2.65 | 15.839 | 13 |
| 255 | Dy 81 | −0.0010 −0.0057 −0.0191 | 3.66 | 17.485 | 13 |
| 256 | Dy 83 | −0.0105 0.0170 0.0000 | 3.52 | 16.398 | 13 |
| 257 | Dy 83 | −0.0135 −0.0147 −0.0000 | 2.65 | 15.827 | 13 |
| 258 | Dy 83 | −0.0010 −0.0057 −0.0191 | 3.09 | 18.060 | 13 |
| 259 | Dy 85 | −0.0105 0.0170 0.0000 | 3.36 | 16.594 | 13 |
| 260 | Dy 85 | −0.0135 −0.0147 −0.0000 | 3.51 | 15.295 | 13 |
| 261 | Dy 85 | −0.0010 −0.0057 −0.0191 | 3.56 | 13.668 | 13 |
| 262 | Dy 87 | −0.0105 0.0170 0.0000 | 3.54 | 16.130 | 13 |
| 263 | Dy 87 | −0.0135 −0.0147 −0.0000 | 3.43 | 15.479 | 13 |
| 264 | Dy 87 | −0.0010 −0.0057 −0.0191 | 1.46 | 12.132 | 13 |

## The run that the report quotes

```
DAV:   7    -0.125283211154E+04    0.12146E-03   -0.56808E-04  1088   0.801E-02    0.116E-01
DAV:   8    -0.125283199500E+04    0.11654E-03   -0.25550E-04  1120   0.811E-02    0.421E-02
DAV:   9    -0.125283197062E+04    0.24371E-04   -0.19301E-04  1104   0.518E-02    0.247E-02
DAV:  10    -0.125283197900E+04   -0.83729E-05   -0.82300E-05  1096   0.290E-02    0.193E-02
DAV:  11    -0.125283198511E+04   -0.61147E-05   -0.10663E-05   800   0.128E-02    0.855E-03
DAV:  12    -0.125283198140E+04    0.37116E-05   -0.32336E-06   632   0.104E-02    0.365E-03
DAV:  13    -0.125283198096E+04    0.43898E-06   -0.30843E-06   552   0.709E-03
   1 F= -.12528320E+04 E0= -.12528320E+04  d E =-.130589E-23
```

```
  FREE ENERGIE OF THE ION-ELECTRON SYSTEM (eV)
  ---------------------------------------------------
  free  energy   TOTEN  =     -1252.83198096 eV

  energy  without entropy=    -1252.83198096  energy(sigma->0) =    -1252.83198096
 POSITION                                       TOTAL-FORCE (eV/Angst)
 -----------------------------------------------------------------------------------
      6.15811     -0.05741     11.25151        -0.006109     -0.007145     -0.058395
      7.35114      7.66720     11.26069        -0.001258     -0.155320     -0.249432
      3.73135      3.85915      1.52193        -0.011633     -0.020439      0.050691
      9.65499      3.87296      1.51685         0.008301     -0.015296      0.048788
      2.49245      1.41358      0.05890        -0.003311     -0.001105     -0.003090
      8.41609      1.42739      0.05383        -0.013075      0.005913     -0.009207
      6.10614      5.22180     12.70426        -0.003669      0.009274     -0.009398
      4.91311     -2.50280     12.69509        -0.007558      0.001174      0.000544
      7.62446      2.11623     12.41952         0.001819     -0.022851     -0.046054
      1.70082      2.10243     12.42459        -0.010244     -0.051524     -0.095490
      9.92956     -1.67424      0.32904         0.067342     -0.076662     -0.026751
      4.00591     -1.68804      0.33411         0.009524     -0.024798      0.040304
      2.95843      1.73404      4.89057         0.003583     -0.007892      0.002794
      8.88208      1.74785      4.88550         0.004244     -0.009133      0.004458
      6.77131     -0.23227      5.38640         0.000487     -0.009678      0.006451
      7.96434      7.49234      5.39558         0.001478     -0.009139      0.007821
      4.41619      3.58430      7.35926        -0.005078     -0.016469      0.000436
     10.33983      3.59810      7.35419        -0.004827     -0.016552      0.000567
      6.70831     -3.31811      6.19775        -0.000153      0.000549     -0.007598
      7.90134      4.40649      6.20693         0.000496      0.001253     -0.005642
      9.14431      0.61360      8.79779        -0.001041      0.000924     -0.004031
      3.22067      0.59980      8.80286        -0.010644      0.005855     -0.004808
      6.56235      0.18445      8.43875         0.001215      0.009231     -0.006890
      7.75539      7.90906      8.44793        -0.004036      0.006880      0.002319
     10.30864      0.55516      6.55303         0.010547      0.003444      0.011891
      4.38500      0.54135      6.55810         0.008976      0.003765      0.009987
      6.52824      5.56489      7.90410         0.003517      0.009093      0.002679
      5.33521     -2.15972      7.89492         0.004586      0.003805     -0.002900
      6.30781     -2.44529     10.18077         0.002233     -0.009258      0.000203
      7.50084      5.27931     10.18995         0.000199      0.003277      0.007129
      3.89268      1.47267      2.58254         0.004990     -0.007374     -0.001202
      9.81632      1.48648      2.57747         0.004373     -0.006888     -0.001574
      6.12576      2.44733      5.51273         0.004015      0.000542      0.008588
      4.93273     -5.27727      5.50356         0.004949      0.001701      0.008612
      4.14046      4.12856      4.33093         0.004560      0.000918      0.007880
     10.06410      4.14237      4.32586         0.008597      0.003200      0.007793
      6.63976      7.09941      2.75152         0.002447      0.015929      0.019855
      5.44673     -0.62519      2.74234         0.002938      0.009083      0.014683
      3.13065      3.16391     10.00511        -0.001281      0.004780     -0.018133
      9.05429      3.17772     10.00004         0.001416      0.007948     -0.017057
      1.75941      2.52600      7.95575        -0.009556      0.008262     -0.000206
      7.68306      2.53981      7.95068        -0.007824      0.009534     -0.002195
      5.54876     -3.15932      3.95365        -0.011777      0.010342      0.005454
      6.74179      4.56529      3.96283        -0.012842      0.010236      0.014457
      8.55480     -1.50329      7.17476         0.021865      0.005863     -0.012138
      2.63116     -1.51710      7.17983         0.020407      0.006139     -0.012508
      5.26068      6.47654      4.79786        -0.002313     -0.001605      0.001969
      4.06765     -1.24807      4.78869        -0.001800     -0.002606     -0.000318
      5.55046     -6.07528      2.99640        -0.003269     -0.007126      0.010165
      6.74349      1.64932      3.00558        -0.005255     -0.012613      0.011709
      4.40114      5.45018      9.74600         0.001598     -0.006255     -0.000570
     10.32478      5.46398      9.74093        -0.005468     -0.009610     -0.001468
      8.14804     -0.96721      2.73339         0.005528      0.011226     -0.002144
      2.22440     -0.98102      2.73846         0.012947      0.008016     -0.000155
     11.76827      2.84547     10.01045         0.006357     -0.001280      0.000948
      5.84463      2.83166     10.01552         0.005213      0.010143     -0.000438
      9.23561      0.21238     11.23611         0.014981     -0.015829     -0.013809
      3.31196      0.19857     11.24118         0.003691     -0.013439     -0.011554
      5.62007     -3.59246      1.52087         0.004629     -0.008523      0.008598
      6.81311      4.13214      1.53004        -0.000480      0.019472     -0.079220
      7.31641      8.81977     12.66125        -0.088765      0.249068      0.501516
      6.12436      1.10088     12.67121        -0.006542      0.028850     -0.000295
      8.42886     -2.69163      0.08802        -0.009897      0.039300      0.013096
      2.50522     -2.70543      0.09309        -0.015791      0.030508      0.010302
      6.43288     -1.74144     11.92038        -0.002368      0.011840      0.002853
      7.62591      5.98316     11.92956         0.005346     -0.025742      0.017813
      4.00620      2.17566      0.84431        -0.004996      0.018599      0.002628
      9.92984      2.18946      0.83924         0.001460      0.016647      0.000311
      6.94445      0.05369      1.13981         0.003582      0.005610      0.026537
      1.02081      0.03988      1.14488        -0.017536     -0.014901      0.022678
      4.63277      3.84834     11.61391        -0.004290      0.005730     -0.019440
     10.55641      3.86215     11.60884        -0.003855      0.012114     -0.006995
     11.01903      0.80072      4.46317        -0.008941      0.000871     -0.015427
      5.09539      0.78692      4.46824        -0.005887      0.006353     -0.010744
      8.14994      0.69663      6.75118        -0.010873      0.004250     -0.005363
      2.22630      0.68283      6.75625        -0.005571      0.003814     -0.006806
      5.73355      4.62269      6.00786        -0.004163     -0.002464      0.007378
      4.54052     -3.10191      5.99868        -0.005156     -0.001168      0.014165
      2.74178      4.57945      8.28651        -0.015029      0.003134      0.008198
      8.66542      4.59326      8.28143        -0.011169     -0.001943      0.005128
      7.52147      1.50409     10.15533        -0.022979     -0.021125      0.023138
      1.59783      1.49028     10.16040         0.045167      0.010745     -0.035380
      5.10314      5.42875      2.60969         0.032942     -0.039048     -0.069610
      3.91010     -2.29586      2.60052        -0.022134     -0.025117     -0.023100
      5.99200      7.02225      9.59212        -0.003339     -0.004119      0.010574
      4.79897     -0.70236      9.58294         0.025263      0.011185      0.040017
      2.38713      3.22023      3.21236         0.029119      0.001616     -0.054831
      8.31077      3.23404      3.20729         0.006855      0.014034     -0.071735
 -----------------------------------------------------------------------------------
    total drift:                                0.012201      0.001118      0.004165
```

## Frequencies at the wave vectors that the supercell holds, in THz

(0.500, 0.500, 0.000): 1.04 1.60 1.72 1.88 1.88 2.09 2.23 2.24 2.46 2.60 2.64 2.74 2.84 2.93 2.96 3.05 3.09 3.20 3.26 3.30 3.45 3.47 3.52 3.63 3.93 4.00 4.06 4.14 4.22 4.32 4.34 4.50 4.55 4.71 4.89 4.93 5.02 5.12 5.21 5.33 5.36 5.48 5.58 5.62 5.83 5.97 6.04 6.20 6.31 6.36 6.39 6.62 6.70 6.86 6.93 7.00 7.20 7.35 7.60 7.91 7.93 8.02 8.25 8.29 8.38 8.40 8.54 8.65 8.78 8.84 8.92 9.08 9.24 9.34 9.40 9.47 9.59 9.72 9.87 9.98 10.06 10.23 10.29 10.39 10.49 10.57 10.72 10.85 10.92 11.00 11.30 11.35 11.41 11.44 11.59 11.63 11.69 11.80 12.42 12.50 12.54 12.65 12.85 12.92 13.26 13.33 13.40 13.54 13.77 13.83 14.58 14.58 14.85 15.01 15.24 15.27 16.12 16.16 17.03 17.10 17.83 17.88 20.39 20.41 21.45 21.53 24.18 24.22 25.19 25.27 25.63 25.67
